# Excerpts of the magnetic runs: Cd5Bi6PbO18F6

These runs are our DFT code's, and start from VASP's structure. Unless another functional is named they are based on r²SCAN, with a Hubbard U where the polymorph has one.

The nominal charges in Cd5Bi6PbO18F6 are Cd +2, Bi +5, Pb +2, O -2 and F -1.

Starting structure, polymorph F1-3, from a relaxation in r²SCAN+rVV10 that didn't meet its tolerances
atoms  volume (Å³ an atom)
36     15.080

The state that goes on, after relaxation of the cell and atoms in r²SCAN+D4, polymorph F1-3
state    atoms  volume (Å³ an atom)  space group  E (eV)        gap (eV)  moments (μB)
start 1  36     15.215               P1           -142809.1887  1.056     O |m| 0.00 to 0.60

The primitive cell to which the supercells and wavevectors below refer, and its spins, polymorph F1-3
a =   5.5472   0.0139   0.0028  (Å; length 5.547)
b =  -0.2105   7.9954  -0.0457  (Å; length 7.998)
c =  -2.6685  -0.2921  12.3490  (Å; length 12.637)
element  fractional position   moment (μB)
O        0.6035 0.3350 0.5614  +0.55
O        0.2437 0.3487 0.2431  +0.53

Collinear spin orders in r²SCAN, polymorph F1-3, with each oxygen molecule as one spin at its centre: the lowest 14 of 19, each against parallel spins in its own supercell (rows of the matrix on the primitive cell)
supercell    spins  above parallel (meV a primitive cell)  gap (eV)
101/010/002  uudd   -2.581                                 1.17
101/011/002  uudd   -2.564                                 1.17
200/010/001  uudd   -2.559                                 1.17
110/020/001  uudd   -2.539                                 1.17
200/010/001  uddu   -2.199                                 1.18
110/020/001  uddu   -2.180                                 1.18
101/010/002  uddu   -2.175                                 1.18
101/011/002  uddu   -2.155                                 1.18
100/010/001  ud     -1.183                                 1.06
100/020/001  uddu   -1.175                                 1.06
100/010/002  uddu   -1.165                                 1.06
100/011/002  uddu   -1.158                                 1.06
101/010/002  uuud   -0.646                                 1.05
101/011/002  uuud   -0.645                                 1.05

The order that is called the lowest from here on, polymorph F1-3
uudd in 101/010/002


Our DFT code, HSE06, polymorph F1-3, the lowest order, run in supercell 101/010/002
Crystal: 72 atoms, lattice volume = 1095.453 Å³
Magnetization: 0.0000 μB (354.0000 up, 354.0000 down)
Absolute magnetization: 8.2838 μB (∫|ρ↑−ρ↓|, with the PAW one-centre terms)
E sigma→0 (E₀):  -285283.020391 eV

Our DFT code, HSE06, polymorph F1-3, a rival (uddu in 101/010/002), run in supercell 101/010/002
Crystal: 72 atoms, lattice volume = 1095.453 Å³
Magnetization: 0.0000 μB (354.0000 up, 354.0000 down)
Absolute magnetization: 8.2713 μB (∫|ρ↑−ρ↓|, with the PAW one-centre terms)
E sigma→0 (E₀):  -285283.019287 eV


Classical Monte Carlo on the fitted couplings, without anisotropy, polymorph F1-3. Those that aren't determined keep the damped fit's own values. The order parameter m is the root of the spins' share in their strongest wavevector, and the other columns are the largest cell's. χ is from the net moment's mean square with nothing subtracted, so in a cell with a net moment it grows with the cell
T (K)  m, 384 spins  m, 1152 spins  m, 3456 spins  C (k_B a spin)  χ (μB/T a spin)  net moment / saturation  wavevector
0.109  0.767         0.810          0.862          0.99            0.0185           0.001                    0.5 0.5 0.5
0.145  0.767         0.813          0.831          1.15            0.0224           0.002                    0.5 0.5 0.5
0.192  0.629         0.715          0.711          1.06            0.0192           0.002                    0.5 0.5 0.5
0.255  0.467         0.629          0.532          1.04            0.0209           0.002                    0.5 0.5 0.5
0.339  0.430         0.352          0.403          1.02            0.0196           0.002                    0.5 0.5 0.5
0.449  0.400         0.347          0.278          0.92            0.02             0.003                    0.5 0.417 0.5

Peaks in that Monte Carlo, polymorph F1-3
spins  peak of m's variance (K)  maximum of smoothed C (K)  its height (k_B a spin)
384    0.23                      1.5                        1.19
1152   0.24                      1.39                       1.20
3456   0.23                      1.72                       1.28
peak of m's variance for 8 sets of couplings drawn from the fit's errors, each cooled through half as many temperatures, 384 spins (K): 0.77, 0.98, 2.37, 0.76, 1.82, 0.13, 0.69, 1.5
their standard deviation (K): 0.72
m at the lowest temperature (0.109 K), from the smallest cell to the largest: 0.767, 0.810, 0.862
the largest cell's strongest wavevector at the 11 temperatures below the peak: 0.5 0.5 0.5 at 11
its highest m there: 0.868

The lowest order after its own relaxation in r²SCAN+D4, polymorph F1-3. A supercell has its own k-mesh, so this energy doesn't compare with the primitive cell's
state         atoms  volume (Å³ an atom)  space group  E (eV)         gap (eV)  moments (μB)
lowest order  72     15.215               P1           -285618.38269  1.167     O |m| 0.00 to 0.60



Our DFT code, the lowest of the runs with spin–orbit coupling, polymorph F1-3. Fully relativistic potentials give this energy a zero of its own
Magnetization: |M| = 0.0000 μB,  M = (-0.0000, -0.0000, -0.0000) μB
E sigma→0 (E₀):  -285053.123334 eV

Our DFT code, high-frequency dielectric response in HSE06, polymorph F1-3
The run left the spins that it started with, so it sets no share of exact exchange, and the final method is HSE06+D4.

On the structure relaxed in HSE06+D4, polymorph F1-3 (72 atoms, P1, 15.214 Å³ an atom). The gaps are between the points of a coarse k-mesh, and so are upper limits
method and order          E (eV)         gap (eV)  net moment (μB)  moments (μB)
HSE06+D4, lowest order    -285298.13443  2.23      2.0              O |m| 0.00 to 0.58
HSE06+D4, parallel spins  -285298.5513   2.386     8.0              O |m| 0.00 to 0.58
runs in which some moments turned over or changed size, to under a third, and which so ended in another state than they started in: the first row
runs in which an O₂ molecule lost its spin, a fault of convergence that leaves the energy too high and can make the gap far too small: the first row

The lowest order's own cell after that relaxation, and its moments over 0.3 μB, polymorph F1-3
a =  -0.2270   8.0168  -0.0127  (Å; length 8.020)
b = -11.0305  -0.0032  -0.0040  (Å; length 11.031)
c =   2.8609  -0.2343  12.3884  (Å; length 12.717)
element  fractional position   moment (μB)
O        0.3369 0.4769 0.5581  +0.54
O        0.3549 0.5061 0.2437  +0.52
O        0.4305 0.4125 0.2462  +0.58
O        0.2746 0.4585 0.4705  +0.54
O        0.3368 0.9769 0.5581  -0.54
O        0.3550 0.0061 0.2437  -0.52
O        0.4306 0.9124 0.2462  -0.58
O        0.2746 0.9585 0.4705  -0.54

Our DFT code, HSE06+D4, polymorph F1-3: the lowest order once more, with slower mixing and whole bands filled, since none of the final hybrid runs ended in it. It is on the structure that r²SCAN+D4 relaxed, at 500 eV and on a 2×1×1 k-mesh
Crystal: 72 atoms, lattice volume = 1095.453 Å³
Magnetization: 0.0000 μB (354.0000 up, 354.0000 down)
Absolute magnetization: 8.2838 μB (∫|ρ↑−ρ↓|, with the PAW one-centre terms)
E sigma→0 (E₀):  -285298.299163 eV
gap on that mesh (eV): 2.323
element  moment in r²SCAN (μB)  in HSE06 (μB)
O        +0.55                  +0.55
O        +0.53                  +0.53
O        +0.59                  +0.59
O        +0.55                  +0.55
O        -0.55                  -0.55
O        -0.53                  -0.53
O        -0.59                  -0.59
O        -0.55                  -0.55
this energy is below that of the earlier row "HSE06+D4, lowest order", so that run had converged to an excited state, and isn't the hybrid's ground state

Starting structure, polymorph F2 (state F2-1), as r²SCAN+rVV10 relaxed it
atoms  volume (Å³ an atom)
36     14.910

The state that goes on, after relaxation of the cell and atoms in r²SCAN+D4, polymorph F2
state    atoms  volume (Å³ an atom)  space group  E (eV)         gap (eV)  moments (μB)
start 1  36     15.007               P1           -142808.97338  1.101     O |m| 0.00 to 0.60

The primitive cell to which the supercells and wavevectors below refer, and its spins, polymorph F2
a =   5.5593  -0.0117  -0.0012  (Å; length 5.559)
b =  -0.3962   7.6554  -0.0175  (Å; length 7.666)
c =  -2.3133  -0.7404  12.6982  (Å; length 12.928)
element  fractional position   moment (μB)
O        0.9601 0.4592 0.1789  +0.53
O        0.4368 0.5426 0.3154  +0.60

Collinear spin orders in r²SCAN, polymorph F2, with each oxygen molecule as one spin at its centre: the lowest 14 of 19, each against parallel spins in its own supercell (rows of the matrix on the primitive cell)
supercell    spins  above parallel (meV a primitive cell)  gap (eV)
101/011/002  uddu   -7.006                                 1.26
110/020/001  uddu   -7.003                                 1.26
101/010/002  uddu   -6.983                                 1.27
200/010/001  uddu   -6.973                                 1.27
100/011/002  uddu   -4.200                                 1.24
100/020/001  uddu   -4.198                                 1.25
100/010/002  uddu   -4.197                                 1.26
100/010/001  ud     -4.195                                 1.25
101/010/002  uuud   -2.115                                 1.15
101/011/002  uuud   -2.113                                 1.15
100/011/002  uuud   -2.097                                 1.08
100/010/002  uuud   -2.097                                 1.10
100/011/002  uudd   -0.033                                 1.08
100/020/001  uudd   -0.032                                 1.09

The order that is called the lowest from here on, polymorph F2
uddu in 101/011/002

Heisenberg fit, E = −Σ J s·s′ over pairs of unit spins within 11.5 Å, polymorph F2: 19 orders, rms energy 4.062 meV, rms miss of an order that is left out 0.004 meV
pair  distance (Å)  pairs a cell  J (meV)         error (meV)
O–O   3.30–3.30     1             1.385           0.009
O–O   3.41–3.41     1             -3.475          0.010
O–O   5.56–5.56     2             -0.006          0.001
O–O   7.67–7.67     2             -0.003          0.001
O–O   7.89–7.89     1             0.001           0.009
O–O   8.12–8.12     1             -0.007          0.008
O–O   8.48–8.48     1             not determined
O–O   8.56–8.56     1             not determined
O–O   8.62–8.62     1             not determined
O–O   8.87–8.87     1             not determined
O–O   9.22–9.22     2             not determined
O–O   9.71–9.71     2             not determined
O–O   10.93–10.96   2             0.001           0.001
O–O   11.12–11.12   2             not determined
O–O   11.39–11.39   1             not determined
O–O   11.47–11.47   1             not determined

Our DFT code, HSE06, polymorph F2, the lowest order, run in supercell 101/011/002
Crystal: 72 atoms, lattice volume = 1080.535 Å³
Magnetization: 0.0000 μB (354.0000 up, 354.0000 down)
Absolute magnetization: 8.2472 μB (∫|ρ↑−ρ↓|, with the PAW one-centre terms)
E sigma→0 (E₀):  -285282.375729 eV

Our DFT code, HSE06, polymorph F2, a rival (ud in 100/010/001), run in supercell 101/011/002
Crystal: 72 atoms, lattice volume = 1080.535 Å³
Magnetization: 0.0000 μB (354.0000 up, 354.0000 down)
Absolute magnetization: 8.2499 μB (∫|ρ↑−ρ↓|, with the PAW one-centre terms)
E sigma→0 (E₀):  -285282.370456 eV

That rival above the lowest order, polymorph F2. It is the closest among the orders that fit one supercell with the lowest, kept their moments before the hybrid and differ from it in the fitted pairs' alignments. The hybrid's difference is rounded to a hundredth of a meV
functional  meV a primitive cell
r²SCAN      2.810
HSE06       2.640
other orders that lie below that rival in r²SCAN and weren't run in HSE06: 6, the nearest within 0.003 meV of the lowest



The lowest order after its own relaxation in r²SCAN+D4, polymorph F2. A supercell has its own k-mesh, so this energy doesn't compare with the primitive cell's
state         atoms  volume (Å³ an atom)  space group  E (eV)         gap (eV)  moments (μB)
lowest order  72     15.012               P1           -285617.96466  1.285     O |m| 0.00 to 0.60


Our DFT code, the lowest of the runs with spin–orbit coupling, polymorph F2. Fully relativistic potentials give this energy a zero of its own
Magnetization: |M| = 0.0000 μB,  M = (-0.0000, -0.0000, +0.0000) μB
E sigma→0 (E₀):  -285052.452498 eV



Our DFT code, high-frequency dielectric tensor by linear response in HSE06, polymorph F2, and the hybrid's share of exact exchange
  4.160   -0.021   -0.008
 -0.021    3.864   -0.009
 -0.008   -0.009    3.836
3 / trace = 3 / 11.860 = 0.253
Our DFT code warned that the k-mesh looks too coarse for this response.

On the structure relaxed in r2SCAN+EpsX+D4, polymorph F2 (72 atoms, P1, 14.734 Å³ an atom). The gaps are between the points of a coarse k-mesh, and so are upper limits
method and order                E (eV)         gap (eV)  net moment (μB)  moments (μB)
r2SCAN+EpsX+D4, lowest order    -285555.88994  3.744     0.0              O |m| 0.00 to 0.60
r2SCAN+EpsX+D4, parallel spins  -285555.88057  3.693     4.0              O |m| 0.00 to 0.60
HSE06+D4, lowest order          -285297.9552   2.68      0.0              O |m| 0.00 to 0.57
runs in which some moments turned over or changed size, to under a third, and which so ended in another state than they started in: that relaxation
the run started with parallel spins ended with some of them reversed
runs in which an O₂ molecule lost its spin, a fault of convergence that leaves the energy too high and can make the gap far too small: that relaxation

The lowest order's own cell after that relaxation, and its moments over 0.3 μB, polymorph F2. Some moments turned over or were lost in that relaxation, so this is no longer the lowest order
a =   5.1216   7.6229  -0.0190  (Å; length 9.184)
b =   5.8914  -7.6353   0.0135  (Å; length 9.644)
c =  -3.2107   0.7446 -12.6274  (Å; length 13.050)
element  fractional position   moment (μB)
O        0.3353 0.7910 0.6879  -0.60
O        0.3507 0.7707 0.5979  -0.53
O        0.1176 0.6589 0.8205  -0.53
O        0.8344 0.2902 0.6878  +0.60
O        0.0952 0.5520 0.7506  -0.60
O        0.8506 0.2703 0.5979  +0.53
